# Carrier masses: K2Tl2Ag2Sn9Au3Cl27, polymorph S153

The nominal charges in K2Tl2Ag2Sn9Au3Cl27 are K +1, Tl +1, Ag +1, Sn +2, Au +1 and Cl -1.

Band edges (VASP, r²SCAN without spin–orbit coupling; interpolated by BoltzTraP2)
| State | Share that it stands for at 300 K | k-points | Valence top (eV) | Conduction bottom (eV) | Gap (eV) | Fit's miss at held-out points (meV) |
| --- | --- | --- | --- | --- | --- | --- |
| S153 | 1.00 | 36 | 1.474 | 3.864 | 2.390 | 1.3 |

Effective masses at 300 K and a net doping of 10¹⁷ per cm³, in mₑ (BoltzTraP2; the conductivity mass is the harmonic mean of three perpendicular axes; k and [u v w], a lattice direction within 8°, refer to the cell that was run, which may be oblique and unlike the conventional one, and directions in round brackets are Cartesian in its frame; ± is the largest change with a tenth of the k-points left out)
| State | Carriers | Edge's character in the run that relaxed the cell | Edge at k | Valleys there, with spin | Band's width (eV) | Conductivity mass | Lightest | Heaviest | Density-of-states mass |
| --- | --- | --- | --- | --- | --- | --- | --- | --- | --- |
| S153 | holes | Cl p 34%, Au d 27%, Sn s 21% | (0, 0.5, 0.5) | 2 | 0.11 | 7.75 ± 0.11 | 2.8 along [1 0 0] | over 30 along (−0.01, 1.00, 0.09) | 6.2 |
| S153 | electrons | Sn s 29%, Cl p 24%, Au s 20%, Sn p 13% | (0.5, 0, 0.5) | 2 | 0.11 | 5.3 ± 0.4 | 2.9 along [−1 2 2] | 16 along (0.85, −0.26, 0.46) | 4.4 |

The undoped crystal, with the gap for atoms at rest widened by 1.48 eV, as the dielectric-dependent hybrid of r²SCAN widens it
| State | T (K) | Gap (eV) | N_c (per cm³) | N_v (per cm³) | Carriers of each kind (per cm³) |
| --- | --- | --- | --- | --- | --- |
| S153 | 300 | 3.87 | 2.3×10²⁰ | 3.9×10²⁰ | 8.7×10⁻¹³ |
| S153 | 600 | 3.87 | 6.0×10²⁰ | 7.1×10²⁰ | 35000 |
| S153 | 900 | 3.87 | 9.4×10²⁰ | 1.0×10²¹ | 1.4×10¹⁰ |

No mobility from the Boltzmann equation
For holes: The holes' conductivity mass is over 3 electron masses, so they would go only about an atomic spacing between collisions, and band transport doesn't describe them.
For electrons: The electrons' conductivity mass is over 3 electron masses, so they would go only about an atomic spacing between collisions, and band transport doesn't describe them.

Wall time and hardware
VASP, r²SCAN, the density and the bands at 36 k-points, with their fit; 45 atoms; 14254 s on 16 CPUs (AMD EPYC)
BoltzTraP2, four fits of the bands with their transport sums; 45 atoms; 5 s on 4 CPUs (AMD EPYC)
BoltzTraP2, one fit with the sums for the Hall factor; 45 atoms; 6 s on 16 CPUs (Intel Xeon)
